# A swap for F1-431: Zn5Fe5Co5Br24O3

Its self-consistent runs, the preliminary ones and those for corrections included. Energies and band edges depend on the cutoff and k-points, and different programs and functionals share no zero
| Program | Functional | Cutoff (eV) | Cell | Å³/atom | k-points | Energy (eV) | Pressure (GPa) | Largest force (eV/Å) |
| --- | --- | --- | --- | --- | --- | --- | --- | --- |
| Our DFT code | r2scan+rvv10 (spin) | 500 | Zn5Co5Fe5O3Br24 | 23.633 | 10 | −133428.69837 | −0.191 | 0.3297 |
| Our DFT code | r2scan+rvv10 (spin) | 500 | Zn5Co5Fe5O3Br24 | 23.554 | 13 | −133428.71927 | −0.001 | 0.0030 |
| Our DFT code | r2scan+rvv10 (spin) | 500 | Zn5Co5Fe5O3Br24 | 23.554 | 26 | −133428.71973 | −0.001 | 0.0098 |
| Our DFT code | r2scan+rvv10 (spin) | 500 | Zn15Fe15Co15O9Br72 | 23.554 | 4 | −400285.91371 |  | 0.2332 |
| Our DFT code | r2scan+rvv10 (spin) | 500 | Zn15Fe15Co15O9Br72 | 23.554 | 4 | −400286.01161 | 0.077 | 0.0148 |
| Our DFT code | r2scan+rvv10 (spin) | 500 | Zn15Fe15Co15O9Br72 | 23.554 | 4 | −400285.92376 | 0.092 | 0.3431 |
| Our DFT code | r2scan+rvv10 (spin) | 500 | Zn15Fe15Co15O9Br72 | 23.554 | 4 | −400285.98831 | 0.075 | 0.1410 |
| Our DFT code | r2scan+rvv10 (spin) | 500 | Zn15Fe15Co15O9Br72 | 23.554 | 4 | −400285.79083 | −0.015 | 0.0228 |
| Our DFT code | r2scan+rvv10 (spin) | 500 | Zn15Fe15Co15O9Br72 | 23.554 | 4 | −400285.83051 | −0.026 | 0.1689 |
| Our DFT code | r2scan+rvv10 (spin) | 500 | Zn15Fe15Co15O9Br72 | 23.554 | 4 | −400285.80541 | −0.020 | 0.1121 |
| Our DFT code | r2scan+rvv10 (spin) | 500 | Zn15Fe15Co15O9Br72 | 23.554 | 4 | −400285.93621 | −0.003 | 0.0221 |
| Our DFT code | r2scan+rvv10 (spin) | 500 | Zn5Co5Fe5O3Br24 | 23.554 | 8 | −133428.71461 | 0.003 | 0.0096 |
| Our DFT code | r2scan+rvv10 (spin) | 500 | Zn5Co5Fe5O3Br24 | 23.554 | 26 | −133428.71973 |  |  |
| Our DFT code | r2scan+rvv10 (spin) | 500 | Zn5Co5Fe5O3Br24 | 23.554 | 37 | −133428.71968 | −0.001 | 0.0097 |
